# Phonons of GeS2 in DFT: Si3Ge3C10Se2S2N20F20

Calculated with VASP (r²SCAN+rVV10) and phonopy.

## The displacements

| Run | Atom | Displacement (Å) | Energy above the undisplaced cell (meV) | Restoring force over displacement (eV/Å²) | Electronic steps |
| --- | --- | --- | --- | --- | --- |
| 1 | S 1 | −0.0200 0.0000 0.0000 | 3.82 | 12.573 | 10 |
| 2 | S 1 | 0.0000 0.0200 0.0000 | 1.52 | 8.349 | 13 |
| 3 | S 1 | 0.0090 −0.0090 −0.0154 | 2.39 | 13.356 | 12 |
| 4 | S 2 | 0.0090 −0.0090 −0.0154 | 0.71 | 4.126 | 21 |
| 5 | S 2 | 0.0000 0.0200 0.0000 | 2.02 | 10.054 | 12 |
| 6 | S 3 | 0.0090 −0.0090 −0.0154 | 2.05 | 8.403 | 11 |
| 7 | S 3 | −0.0200 0.0000 0.0000 | 1.82 | 9.051 | 16 |
| 8 | Ge 33 | −0.0200 0.0000 0.0000 | 2.88 | 16.060 | 15 |
| 9 | Ge 33 | 0.0000 0.0200 0.0000 | 3.76 | 17.721 | 17 |
| 10 | Ge 33 | 0.0090 −0.0090 −0.0154 | 3.39 | 15.191 | 12 |
| 11 | S 1 | 0.0200 0.0000 0.0000 | 1.28 | 13.003 | 13 |
| 12 | S 1 | 0.0000 −0.0200 0.0000 | 1.81 | 8.192 | 13 |
| 13 | S 1 | −0.0090 0.0090 0.0154 | 2.87 | 12.540 | 13 |
| 14 | S 2 | −0.0090 0.0090 0.0154 | 0.97 | 4.241 | 16 |
| 15 | S 3 | −0.0090 0.0090 0.0154 | 1.28 | 8.554 | 15 |
| 16 | Ge 33 | 0.0200 0.0000 0.0000 | 3.44 | 16.092 | 12 |
| 17 | Ge 33 | 0.0000 −0.0200 0.0000 | 3.34 | 17.607 | 13 |
| 18 | Ge 33 | −0.0090 0.0090 0.0154 | 2.86 | 16.006 | 26 |
| 19 | S 2 | 0.0000 −0.0200 0.0000 | 2.09 | 10.046 | 19 |
| 20 | S 3 | 0.0200 0.0000 0.0000 | 1.81 | 9.002 | 14 |

## The run that the report quotes

```
DAV:  11    -0.483972834017E+03   -0.25085E-04   -0.28226E-04   720   0.118E-01    0.242E-01
DAV:  12    -0.483972830852E+03    0.31651E-05   -0.12338E-05   496   0.673E-02    0.214E-01
DAV:  13    -0.483972818427E+03    0.12424E-04   -0.63449E-05   504   0.287E-01    0.152E-01
DAV:  14    -0.483972872096E+03   -0.53669E-04   -0.21825E-04   712   0.497E-01    0.346E-02
DAV:  15    -0.483972893099E+03   -0.21003E-04   -0.12742E-04   688   0.693E-02    0.140E-02
DAV:  16    -0.483972887997E+03    0.51016E-05   -0.82465E-06   480   0.328E-02    0.155E-02
DAV:  17    -0.483972888281E+03   -0.28424E-06   -0.42628E-06   416   0.110E-02
   1 F= -.48397289E+03 E0= -.48397289E+03  d E =-.140951E-12
```

```
  FREE ENERGIE OF THE ION-ELECTRON SYSTEM (eV)
  ---------------------------------------------------
  free  energy   TOTEN  =      -483.97288828 eV

  energy  without entropy=     -483.97288828  energy(sigma->0) =     -483.97288828
 POSITION                                       TOTAL-FORCE (eV/Angst)
 -----------------------------------------------------------------------------------
     -8.12428      5.18052     -0.01755         0.060629      0.008957      0.014759
     -2.35661      2.75482     -2.36091         0.010899      0.002043     -0.000166
     -5.50964     -0.00000     -7.33583         0.038723      0.042765      0.077602
     -8.66268      8.26447     -2.36091        -0.011049     -0.000069     -0.000214
     -5.83877     -2.61463     -4.73937         0.001748      0.058739      0.017303
      5.18052      2.89501     -9.42611         0.008424      0.062568     -0.011340
     -7.86625      2.75482     -2.36091         0.016172     -0.000342     -0.006920
      2.75482      3.15304     -7.08274         0.001210      0.009969      0.000385
      0.32912      2.89501     -4.73937        -0.007840      0.062229      0.012273
     -3.15304      8.26447     -2.36091        -0.016053     -0.001893      0.005365
     -5.50964      5.50964     -6.82965        -0.001160     -0.000667     -0.025647
      2.61463      5.83877     -4.70428        -0.063423     -0.008495     -0.013542
      0.00000     -0.00000     -2.61400         0.000197     -0.000664      0.028215
     -2.89501      5.83877     -0.01755        -0.066478     -0.006397      0.012648
      0.00000      5.50964     -7.33583        -0.000004     -0.000503      0.026942
     -0.00000      0.00000     -6.82965        -0.003932      0.002290     -0.024392
     -5.50964      0.00000     -2.10782        -0.005872      0.009622     -0.025343
     -8.12428      0.32912     -4.70428         0.063846      0.000886     -0.006497
     -0.32912      8.12428     -4.73937         0.006835     -0.064648      0.013752
      0.32912     -2.61463     -9.42611        -0.009591      0.063505     -0.013997
      2.75482     -2.35661     -7.08274        -0.005258      0.010671     -0.000391
     -0.00000      5.50964     -2.10782        -0.000244     -0.000288     -0.026380
     -8.40465     10.69016     -0.01755        -0.063199      0.006755      0.012725
     -5.18052      2.61463     -4.73937        -0.053946      0.070218      0.069758
     -0.32912      2.61463     -9.42611        -0.000168     -0.059045     -0.005931
     -2.61463      0.32912     -0.01755         0.063772     -0.007996      0.013791
     -2.75482      2.35661     -7.08274         0.065793      0.102696     -0.054993
     -5.50964      5.50964     -2.61400        -0.002485     -0.001446      0.026146
     -2.61463      5.18052     -4.70428         0.063186      0.006466     -0.011812
     -2.89501     -0.32912     -4.70428        -0.132651      0.080793     -0.065128
     -5.18052     -2.89501     -9.42611        -0.007720     -0.062787     -0.012432
     -2.75482     -3.15304     -7.08274        -0.000366     -0.011084      0.000871
     -4.12843      1.06831     -5.93154        -0.025480     -0.364821      0.034732
      1.38121     -1.04831     -8.23394         0.007246      0.005931     -0.024577
     -6.55795      4.12843     -1.20971         0.014864      0.020454      0.023898
     -6.55795      1.38121     -3.51211        -0.009317     -0.044637      0.002415
     -9.97098      9.63808     -1.20971        -0.012403      0.012345      0.012200
     -1.04831      4.12843     -3.51211         0.013807      0.009989     -0.011852
     -1.04831      1.38121     -1.20971         0.007022     -0.002254      0.021319
     -1.38121      6.55795     -5.93154        -0.001655     -0.002981      0.020915
     -6.89086     -1.04831     -5.93154         0.035975      0.026205      0.002065
      1.38121      4.46134     -5.93154        -0.008658      0.013696      0.014299
     -1.38121      1.04831     -8.23394         0.021326     -0.038080     -0.022850
      4.12843      4.46134     -8.23394         0.015019      0.011470     -0.023053
     -4.46134     -1.38121     -3.51211         0.014165      0.017635     -0.052512
      1.04831      6.89086     -3.51211        -0.010239     -0.015058     -0.021673
     -4.46134      6.89086     -1.20971        -0.005453     -0.012802      0.011579
     -4.12843     -4.46134     -8.23394        -0.006214     -0.011938     -0.014312
 -----------------------------------------------------------------------------------
    total drift:                               -0.000077     -0.002507      0.000442
```

## Frequencies at the wave vectors that the supercell holds, in THz
